# A shear to the peak of the stress for S1: Ba2Ge3Br16

Its self-consistent runs, the preliminary ones and those for corrections included. Energies and band edges depend on the cutoff and k-points, and different programs and functionals share no zero. A gap that is reported also takes in k-points off these meshes
| Program | Functional | Cutoff (eV) | Cell | Å³/atom | k-points | Energy (eV) | Band edges on its mesh (eV) | Pressure (GPa) | Largest force (eV/Å) |
| --- | --- | --- | --- | --- | --- | --- | --- | --- | --- |
| Our DFT code | r2scan+rvv10 | 500 | Ba4Ge6Br32 | 35.489 | 5 | −139035.55883 | 1.6224 4.2762 | −0.002 | 0.0023 |
| Our DFT code | r2scan+rvv10 | 500 | Ba4Ge6Br32 | 35.489 | 18 | −139035.55918 | 1.6223 4.2762 | −0.002 | 0.0023 |
| Our DFT code | r2scan+rvv10 | 500 | Ba4Ge6Br32 | 35.489 | 7 | −139035.55380 | 1.6416 4.2733 | −0.006 | 0.0013 |
| Our DFT code | r2scan+rvv10 | 500 | Ba4Ge6Br32 | 35.844 | 7 | −139035.54404 | 1.5512 4.1889 | −0.116 | 0.0004 |
| Our DFT code | r2scan+rvv10 | 500 | Ba4Ge6Br32 | 35.844 | 7 | −139035.54587 | 1.5366 4.1993 | −0.102 | 0.0006 |
| Our DFT code | r2scan+rvv10 | 500 | Ba4Ge6Br32 | 35.844 | 7 | −139035.54679 | 1.5525 4.1927 | −0.094 | 0.0007 |
| Our DFT code | r2scan+rvv10 | 500 | Ba4Ge6Br32 | 35.489 | 7 | −139035.55029 | 1.6444 4.2719 | −0.006 | 0.0004 |
| Our DFT code | r2scan+rvv10 | 500 | Ba4Ge6Br32 | 35.489 | 7 | −139035.55133 | 1.6440 4.2726 | −0.007 | 0.0004 |
| Our DFT code | r2scan+rvv10 | 500 | Ba4Ge6Br32 | 35.477 | 7 | −139035.55407 | 1.6435 4.2772 | −0.000 | 0.0014 |
| Our DFT code | r2scan+rvv10 | 500 | Ba4Ge6Br32 | 35.437 | 7 | −139035.47916 | 1.7065 4.2861 | 0.049 | 0.0003 |
| Our DFT code | r2scan+rvv10 | 500 | Ba4Ge6Br32 | 35.639 | 7 | −139035.48094 | 1.6498 4.2413 | −0.001 | 0.0006 |
| Our DFT code | r2scan+rvv10 | 500 | Ba4Ge6Br32 | 35.852 | 7 | −139035.34814 | 1.5158 4.2119 | 0.172 | 0.0006 |
| Our DFT code | r2scan+rvv10 | 500 | Ba4Ge6Br32 | 36.475 | 7 | −139035.36477 | 1.3619 4.0695 | −0.014 | 0.0003 |
| Our DFT code | r2scan+rvv10 | 500 | Ba4Ge6Br32 | 36.425 | 7 | −139035.36496 | 1.3728 4.0805 | −0.000 | 0.0016 |
| Our DFT code | r2scan+rvv10 | 500 | Ba4Ge6Br32 | 35.558 | 7 | −139035.52766 | 1.6476 4.2583 | −0.010 | 0.0013 |
| Our DFT code | r2scan+rvv10 | 500 | Ba4Ge6Br32 | 35.517 | 7 | −139035.52775 | 1.6586 4.2675 | 0.001 | 0.0010 |
| Our DFT code | r2scan+rvv10 | 500 | Ba4Ge6Br32 | 35.746 | 7 | −139035.39618 | 1.6390 4.2203 | 0.048 | 0.0005 |
| Our DFT code | r2scan+rvv10 | 500 | Ba4Ge6Br32 | 35.936 | 7 | −139035.39788 | 1.5830 4.1779 | 0.007 | 0.0006 |
| Our DFT code | r2scan+rvv10 | 500 | Ba4Ge6Br32 | 35.965 | 7 | −139035.39801 | 1.5747 4.1713 | −0.001 | 0.0010 |
| Our DFT code | r2scan+rvv10 | 500 | Ba4Ge6Br32 | 35.802 | 7 | −139035.44075 | 1.6174 4.2056 | −0.010 | 0.0018 |
| Our DFT code | r2scan+rvv10 | 500 | Ba4Ge6Br32 | 35.765 | 7 | −139035.44082 | 1.6271 4.2146 | −0.001 | 0.0008 |
| Our DFT code | r2scan+rvv10 | 500 | Ba4Ge6Br32 | 36.128 | 7 | −139035.36499 | 1.5051 4.1358 | 0.042 | 0.0004 |
| Our DFT code | r2scan+rvv10 | 500 | Ba4Ge6Br32 | 36.296 | 7 | −139035.36708 | 1.4570 4.0983 | 0.005 | 0.0003 |
| Our DFT code | r2scan+rvv10 | 500 | Ba4Ge6Br32 | 36.315 | 7 | −139035.36720 | 1.4514 4.0942 | 0.000 | 0.0014 |
